# Thermal expansion and heat capacity: Rb3Li2Tl2Ag2Sb9O27, polymorph S23

The nominal charges in Rb3Li2Tl2Ag2Sb9O27 are Rb +1, Li +1, Tl +1, Ag +1, Sb +5 and O -2.

The phonons here are calculated in the learned interatomic potential that was used for the structure search.

## Polymorph S23

The structure (P1, 45 atoms) was taken from DFT and relaxed again in the learned potential, since phonons need a structure at rest in the forces that are used. Its volume went from 13.855 to 13.706 Å³ per atom, a change of −1.1%, and the furthest that an atom moved within the cell was 0.110 Å. The conventional cell is then a = 8.133, b = 9.044 and c = 9.584 Å, with α = 71.9°, β = 88.7° and γ = 67.8°.

The force constants come from moving each of the 45 atoms of the primitive cell by ±0.02 Å along three axes, in a supercell of 2970 atoms whose shortest repeat is 36.0 Å. On a mesh of 8×8×6 wave vectors, which avoids Γ, the frequencies reach 26.25 THz and average 10.65 THz. The lowest is 0.21 THz, so none is imaginary.

The harmonic modes give the following.

| T (K) | Heat capacity at a fixed cell (J/(K mol of atoms)) | Vibrational entropy (J/(K mol of atoms)) |
| --- | --- | --- |
| 50 | 4.07 | 2.75 |
| 100 | 8.34 | 6.92 |
| 150 | 12.05 | 11.02 |
| 200 | 15.07 | 14.92 |
| 250 | 17.35 | 18.54 |
| 300 | 19.02 | 21.86 |
| 350 | 20.24 | 24.89 |
| 400 | 21.15 | 27.65 |
| 450 | 21.83 | 30.19 |
| 500 | 22.35 | 32.51 |
| 600 | 23.07 | 36.66 |
| 700 | 23.53 | 40.25 |
| 800 | 23.85 | 43.41 |
| 900 | 24.07 | 46.24 |
| 1000 | 24.23 | 48.78 |

As a test, six supercells were drawn from the harmonic phonons' own distribution of displacements, with zero-point motion. This is the rms force that the harmonic constants miss in them, as a share of the whole, at the first of 100, 300 and 600 K where it passes 40%. The test's supercell is smaller than the phonons', and has harmonic constants of its own. A large share need not shift an element's mean frequency much.

| T (K) | All atoms of S23 | Li | O | Rb | Ag | Sb | Tl |
| --- | --- | --- | --- | --- | --- | --- | --- |
| 300 | 26% | 41% | 23% | 27% | 79% | 23% | 40% |

Polymorph S23's thermal expansion couldn't be calculated. It has atoms that moved by 0.48 Å under one sign of the zz strain and 0.06 Å under the other, and so fell into another minimum, which spoils the derivatives with strain. For Ag in S23 79% of the rms force isn't harmonic at 300 K, so that element's motion is rough from there. No separate long-range electric term is added to the phonons, so the splitting of longitudinal from transverse optical modes is missing at Γ and rough near it. Values above room temperature assume that the phase survives.
